# A swap for F1-3: KTlV6Ag2Au2O18

Its self-consistent runs, the preliminary ones and those for corrections included. Energies and band edges depend on the cutoff and k-points, and different programs and functionals share no zero. A gap that is reported also takes in k-points off these meshes
| Program | Functional | Cutoff (eV) | Cell | Å³/atom | k-points | Energy (eV) | Band edges on its mesh (eV) | Pressure (GPa) | Largest force (eV/Å) |
| --- | --- | --- | --- | --- | --- | --- | --- | --- | --- |
| Our DFT code | r2scan+rvv10 | 500 | K2Tl2Ag4Au4V12O36 | 13.464 | 8 | −164522.89134 | 7.8629 9.4835 | −0.142 | 0.0741 |
| Our DFT code | r2scan+rvv10 | 500 | K2Tl2Ag4Au4V12O36 | 13.457 | 8 | −164522.89297 | 7.8683 9.4950 | 0.001 | 0.0038 |
| Our DFT code | r2scan+rvv10 | 500 | K2Tl2Ag4Au4V12O36 | 13.457 | 31 | −164522.89308 | 7.8684 9.5127 | 0.001 | 0.0037 |
| Our DFT code | r2scan+rvv10 | 500 | K4Ag8Tl4Au8V24O72 | 13.457 | 3 | −329044.73757 | 7.8929 9.5288 | 0.556 | 0.0246 |
| Our DFT code | r2scan+rvv10 (spin) | 500 | K4Ag8Tl4Au8V24O72 | 13.457 | 3 | −329044.73757 | 7.8929 9.5288 | 0.556 | 0.0245 |
| Our DFT code | r2scan+rvv10 | 500 | K4Tl4Au8Ag8V24O72 | 13.457 | 3 | −329045.76311 | 7.8555 9.4586 | 0.036 | 0.0125 |
| Our DFT code | r2scan+rvv10 (spin) | 500 | K4Tl4Au8Ag8V24O72 | 13.457 | 3 | −329045.76311 | 7.8555 9.4586 | 0.036 | 0.0125 |
| Our DFT code | r2scan+rvv10 | 500 | K4Tl4Au8Ag8V24O72 | 13.457 | 3 | −329044.70679 | 7.9799 9.1872 | −0.168 | 0.0096 |
| Our DFT code | r2scan+rvv10 (spin) | 500 | K4Tl4Au8Ag8V24O72 | 13.457 | 3 | −329044.70679 | 7.9799 9.1872 | −0.168 | 0.0096 |
| Our DFT code | r2scan+rvv10 | 500 | K2Tl2Ag4Au4V12O36 | 13.457 | 13 | −164522.89303 | 7.8684 9.5078 | 0.001 | 0.0037 |
| Our DFT code | r2scan+rvv10 | 500 | K2Tl2Ag4Au4V12O36 | 13.457 | 8 | −164522.89297 | 7.8683 9.4950 |  |  |
| Our DFT code | r2scan+rvv10 | 500 | K2Tl2Ag4Au4V12O36 | 13.457 | 6 | −164522.89166 | 7.8683 9.5450 | 0.002 | 0.0054 |
| Our DFT code | r2scan+rvv10 | 500 | K4Tl4Au8Ag8V24O72 | 13.457 | 7 | −329045.76569 | 7.8556 9.4425 | 0.034 | 0.0121 |
| Our DFT code | r2scan+rvv10 | 500 | K4Tl4Ag8Au8V24O72 | 13.457 | 3 | −329045.78311 | 7.8684 9.5447 | 0.003 | 0.0129 |
